# A comparison of methods: LaYb2Ge3F19 (part 2 of 2)

The nominal charges in LaYb2Ge3F19 are La +3, Yb +2, Ge +4 and F -1.

VASP's OUTCAR for polymorph S31, relaxed in r2SCAN+rVV10
  FREE ENERGIE OF THE ION-ELECTRON SYSTEM (eV)
  ---------------------------------------------------
  free  energy   TOTEN  =      -276.89249377 eV
  energy  without entropy=     -276.89249377  energy(sigma->0) =     -276.89249377
  in kB      -7.70531    -7.69020    -8.31938    -0.43908    -0.31267     0.01586
  external pressure =       -7.90 kB  Pullay stress =        0.00 kB
 VOLUME and BASIS-vectors are now :
 -----------------------------------------------------------------------------
  energy-cutoff  :      600.00
  volume of cell :      340.87
      direct lattice vectors                 reciprocal lattice vectors
     5.276481766  0.001244056 -0.012677294     0.189374856 -0.002356298 -0.060735260
     0.105161704  7.972339102  0.018601597    -0.000051892  0.125456055 -0.009287025
     2.604725841  0.600565713  8.098334753     0.000296570 -0.000291857  0.123408432
  length of vectors
     5.276497142  7.973054356  8.528088980     0.198889819  0.125799337  0.123409134

VASP's OUTCAR for polymorph S78, relaxed in r2SCAN+D3(BJ)
  FREE ENERGIE OF THE ION-ELECTRON SYSTEM (eV)
  ---------------------------------------------------
  free  energy   TOTEN  =      -572.24070226 eV
  energy  without entropy=     -572.23651568  energy(sigma->0) =     -572.23860897
 Edisp (eV)   -2.53462
  in kB      -4.50174    -4.54739    -4.51400    -0.06517    -0.29579    -0.03826
  external pressure =       -4.52 kB  Pullay stress =        0.00 kB
 VOLUME and BASIS-vectors are now :
 -----------------------------------------------------------------------------
  energy-cutoff  :      600.00
  volume of cell :      729.01
      direct lattice vectors                 reciprocal lattice vectors
     5.283357124  0.003644245 -0.006130626     0.189273363  0.003330846  0.001779748
    -0.146216986  8.308428045  0.000499820    -0.000078279  0.120358088  0.004084077
    -0.146241208 -0.563628096 16.607363483     0.000069873 -0.000002393  0.060214788
  length of vectors
     5.283361937  8.309714570 16.617568564     0.189311035  0.120427385  0.060214828

VASP's OUTCAR for polymorph S78, relaxed in r2SCAN+D4
  FREE ENERGIE OF THE ION-ELECTRON SYSTEM (eV)
  ---------------------------------------------------
  free  energy   TOTEN  =      -571.97969309 eV
  energy  without entropy=     -571.97530037  energy(sigma->0) =     -571.97749673
  Edisp (eV):   -2.25923
  in kB      -4.51196    -4.42539    -4.75180     0.05515     0.16107     0.17426
  external pressure =       -4.56 kB  Pullay stress =        0.00 kB
 VOLUME and BASIS-vectors are now :
 -----------------------------------------------------------------------------
  energy-cutoff  :      600.00
  volume of cell :      732.35
      direct lattice vectors                 reciprocal lattice vectors
     5.298475307  0.000360887 -0.010204364     0.188737011  0.003444106  0.001924200
    -0.151825645  8.320097383 -0.000094043    -0.000000304  0.120190942  0.004093064
    -0.159048532 -0.565752802 16.613060283     0.000115929  0.000002796  0.060194811
  length of vectors
     5.298485145  8.321482530 16.623451646     0.188778240  0.120260615  0.060194922

VASP's OUTCAR for polymorph S78, relaxed in r2SCAN+rVV10
  FREE ENERGIE OF THE ION-ELECTRON SYSTEM (eV)
  ---------------------------------------------------
  free  energy   TOTEN  =      -553.36967771 eV
  energy  without entropy=     -553.36462478  energy(sigma->0) =     -553.36715125
  in kB      -3.73814    -3.62120    -3.74094     0.04817     0.14119     0.07536
  external pressure =       -3.70 kB  Pullay stress =        0.00 kB
 VOLUME and BASIS-vectors are now :
 -----------------------------------------------------------------------------
  energy-cutoff  :      600.00
  volume of cell :      710.17
      direct lattice vectors                 reciprocal lattice vectors
     5.235060116 -0.003896638  0.016048806     0.191015585  0.003337484  0.002176646
    -0.144540204  8.249346055  0.035545962     0.000075935  0.121202988  0.004658391
    -0.176312194 -0.631807181 16.441363400    -0.000186619 -0.000265297  0.060810010
  length of vectors
     5.235086166  8.250688803 16.454443070     0.191057139  0.121292500  0.060810876

VASP's OUTCAR for polymorph S25, relaxed in r2SCAN+D3(BJ)
  FREE ENERGIE OF THE ION-ELECTRON SYSTEM (eV)
  ---------------------------------------------------
  free  energy   TOTEN  =      -286.21956841 eV
  energy  without entropy=     -286.21955094  energy(sigma->0) =     -286.21955968
 Edisp (eV)   -1.32280
  in kB      -4.65305    -4.61204    -4.56017    -0.13691     0.00381     0.03748
  external pressure =       -4.61 kB  Pullay stress =        0.00 kB
 VOLUME and BASIS-vectors are now :
 -----------------------------------------------------------------------------
  energy-cutoff  :      600.00
  volume of cell :      346.55
      direct lattice vectors                 reciprocal lattice vectors
     5.359074317 -0.007775259 -0.007138298     0.186711747  0.018144557  0.064588455
    -0.762540954  7.814988284  0.008915739     0.000246812  0.127930908  0.045947621
    -2.574539655 -2.967472986  8.276096410     0.000160777 -0.000122168  0.120836122
  length of vectors
     5.359084712  7.852107365  9.161218376     0.198399017  0.135932196  0.120836291

VASP's OUTCAR for polymorph S25, relaxed in r2SCAN+D4
  FREE ENERGIE OF THE ION-ELECTRON SYSTEM (eV)
  ---------------------------------------------------
  free  energy   TOTEN  =      -286.07227334 eV
  energy  without entropy=     -286.07225631  energy(sigma->0) =     -286.07226482
  Edisp (eV):   -1.17200
  in kB      -5.64759    -5.59217    -5.61648    -0.16840    -0.00835    -0.06447
  external pressure =       -5.62 kB  Pullay stress =        0.00 kB
 VOLUME and BASIS-vectors are now :
 -----------------------------------------------------------------------------
  energy-cutoff  :      600.00
  volume of cell :      347.77
      direct lattice vectors                 reciprocal lattice vectors
     5.366408224 -0.009897503 -0.010655182     0.186506214  0.018187087  0.064613792
    -0.766679049  7.821078907  0.011572779     0.000326783  0.127823791  0.045847583
    -2.582305957 -2.966381698  8.288724978     0.000239298 -0.000155089  0.120664866
  length of vectors
     5.366427929  7.858575314  9.174458359     0.198217759  0.135797751  0.120665203

VASP's OUTCAR for polymorph S25, relaxed in r2SCAN+rVV10
  FREE ENERGIE OF THE ION-ELECTRON SYSTEM (eV)
  ---------------------------------------------------
  free  energy   TOTEN  =      -276.86056012 eV
  energy  without entropy=     -276.86055334  energy(sigma->0) =     -276.86055673
  in kB      -1.15618    -0.93487    -1.09039     0.28272     0.06135    -0.40900
  external pressure =       -1.06 kB  Pullay stress =        0.00 kB
 VOLUME and BASIS-vectors are now :
 -----------------------------------------------------------------------------
  energy-cutoff  :      600.00
  volume of cell :      339.57
      direct lattice vectors                 reciprocal lattice vectors
     5.311463287 -0.005648276  0.008733967     0.188183695  0.017719429  0.065181828
    -0.736213499  7.784745459  0.009237728     0.000059922  0.128406721  0.046600086
    -2.561700453 -2.976449809  8.204913301    -0.000200385 -0.000163432  0.121756341
  length of vectors
     5.311473471  7.819485757  9.096272036     0.199939371  0.136601089  0.121756616

VASP's OUTCAR for YbGeF7, relaxed in r2SCAN+D3(BJ)
  FREE ENERGIE OF THE ION-ELECTRON SYSTEM (eV)
  ---------------------------------------------------
  free  energy   TOTEN  =      -202.83839083 eV
  energy  without entropy=     -202.83839083  energy(sigma->0) =     -202.83839083
 Edisp (eV)   -0.92086
  in kB      -6.73726    -6.78265    -7.25135     0.00000     0.00000    -0.21716
  external pressure =       -6.92 kB  Pullay stress =        0.00 kB
 VOLUME and BASIS-vectors are now :
 -----------------------------------------------------------------------------
  energy-cutoff  :      600.00
  volume of cell :      232.13
      direct lattice vectors                 reciprocal lattice vectors
    -0.000000000 -5.321965352 -0.000000000     0.000000000 -0.187900509  0.000000000
    -5.724304645 -0.000000000  0.013844737    -0.174780484  0.000000000 -0.035878966
     1.564918525  0.000000000 -7.623330619    -0.000317419  0.000000000 -0.131241420
  length of vectors
     5.321965352  5.724321387  7.782296558     0.187900509  0.178425104  0.131241804

VASP's OUTCAR for YbGeF7, relaxed in r2SCAN+D4
  FREE ENERGIE OF THE ION-ELECTRON SYSTEM (eV)
  ---------------------------------------------------
  free  energy   TOTEN  =      -202.73460679 eV
  energy  without entropy=     -202.73460679  energy(sigma->0) =     -202.73460679
  Edisp (eV):   -0.81521
  in kB      -6.64995    -6.80420    -7.69700     0.00000     0.00000    -0.15653
  external pressure =       -7.05 kB  Pullay stress =        0.00 kB
 VOLUME and BASIS-vectors are now :
 -----------------------------------------------------------------------------
  energy-cutoff  :      600.00
  volume of cell :      232.90
      direct lattice vectors                 reciprocal lattice vectors
     0.000000000 -5.332064024  0.000000000     0.000000000 -0.187544635  0.000000000
    -5.732806447 -0.000000000  0.020758713    -0.174565321 -0.000000000 -0.036090826
     1.576445082  0.000000000 -7.625002540    -0.000475246 -0.000000000 -0.131245753
  length of vectors
     5.332064024  5.732844031  7.786259874     0.187544635  0.178257115  0.131246613

VASP's OUTCAR for YbGeF7, relaxed in r2SCAN+rVV10
  FREE ENERGIE OF THE ION-ELECTRON SYSTEM (eV)
  ---------------------------------------------------
  free  energy   TOTEN  =      -195.91620777 eV
  energy  without entropy=     -195.91620777  energy(sigma->0) =     -195.91620777
  in kB      -8.14688    -5.32522    -8.56968     0.00000     0.00000    -0.69465
  external pressure =       -7.35 kB  Pullay stress =        0.00 kB
 VOLUME and BASIS-vectors are now :
 -----------------------------------------------------------------------------
  energy-cutoff  :      600.00
  volume of cell :      230.07
      direct lattice vectors                 reciprocal lattice vectors
     0.000000000 -5.300872547  0.000000000    -0.000000000 -0.188648188  0.000000000
    -5.701875357  0.000000000 -0.020396525    -0.175251692 -0.000000000 -0.036118750
     1.567605568 -0.000000000 -7.606174817     0.000469950  0.000000000 -0.131375274
  length of vectors
     5.300872547  5.701911837  7.766033902     0.188648188  0.178934959  0.131376115

VASP's OUTCAR for LaF3, relaxed in r2SCAN+D3(BJ)
  FREE ENERGIE OF THE ION-ELECTRON SYSTEM (eV)
  ---------------------------------------------------
  free  energy   TOTEN  =      -343.18551491 eV
  energy  without entropy=     -343.18551491  energy(sigma->0) =     -343.18551491
 Edisp (eV)   -1.85587
  in kB      -4.69699    -4.69699    -4.80960    -0.00000    -0.00000     0.00000
  external pressure =       -4.73 kB  Pullay stress =        0.00 kB
 VOLUME and BASIS-vectors are now :
 -----------------------------------------------------------------------------
  energy-cutoff  :      600.00
  volume of cell :      325.61
      direct lattice vectors                 reciprocal lattice vectors
     7.162374281  0.000000000  0.000000000     0.139618506  0.080608782  0.000000000
    -3.581187141  6.202798079  0.000000000     0.000000000  0.161217565  0.000000000
     0.000000000  0.000000000  7.329183924     0.000000000  0.000000000  0.136440838
  length of vectors
     7.162374281  7.162374281  7.329183924     0.161217565  0.161217565  0.136440838

VASP's OUTCAR for LaF3, relaxed in r2SCAN+D4
  FREE ENERGIE OF THE ION-ELECTRON SYSTEM (eV)
  ---------------------------------------------------
  free  energy   TOTEN  =      -342.71438112 eV
  energy  without entropy=     -342.71438112  energy(sigma->0) =     -342.71438112
  Edisp (eV):   -1.38328
  in kB      -4.09742    -4.09742    -4.15325     0.00000    -0.00000     0.00000
  external pressure =       -4.12 kB  Pullay stress =        0.00 kB
 VOLUME and BASIS-vectors are now :
 -----------------------------------------------------------------------------
  energy-cutoff  :      600.00
  volume of cell :      325.93
      direct lattice vectors                 reciprocal lattice vectors
     7.165084223  0.000000000  0.000000000     0.139565701  0.080578295 -0.000000000
    -3.582542112  6.205144957  0.000000000     0.000000000  0.161156590  0.000000000
     0.000000000  0.000000000  7.330872121     0.000000000 -0.000000000  0.136409418
  length of vectors
     7.165084223  7.165084223  7.330872121     0.161156590  0.161156590  0.136409418

VASP's OUTCAR for LaF3, relaxed in r2SCAN+rVV10
  FREE ENERGIE OF THE ION-ELECTRON SYSTEM (eV)
  ---------------------------------------------------
  free  energy   TOTEN  =      -335.43825279 eV
  energy  without entropy=     -335.43825279  energy(sigma->0) =     -335.43825279
  in kB      -3.22667    -3.22667    -3.38627     0.00000    -0.00000     0.00000
  external pressure =       -3.28 kB  Pullay stress =        0.00 kB
 VOLUME and BASIS-vectors are now :
 -----------------------------------------------------------------------------
  energy-cutoff  :      600.00
  volume of cell :      324.00
      direct lattice vectors                 reciprocal lattice vectors
     7.149797023  0.000000000  0.000000000     0.139864110  0.080750582 -0.000000000
    -3.574898512  6.191905854  0.000000000    -0.000000000  0.161501164  0.000000000
     0.000000000  0.000000000  7.318520069     0.000000000 -0.000000000  0.136639647
  length of vectors
     7.149797023  7.149797023  7.318520069     0.161501164  0.161501164  0.136639647

VASP's OUTCAR for Ge, relaxed in r2SCAN+D3(BJ)
  FREE ENERGIE OF THE ION-ELECTRON SYSTEM (eV)
  ---------------------------------------------------
  free  energy   TOTEN  =       -28.01471980 eV
  energy  without entropy=      -28.01471980  energy(sigma->0) =      -28.01471980
 Edisp (eV)   -0.27835
  in kB      -2.03159    -2.03159    -2.03159     0.00000     0.00000    -0.00000
  external pressure =       -2.03 kB  Pullay stress =        0.00 kB
 VOLUME and BASIS-vectors are now :
 -----------------------------------------------------------------------------
  energy-cutoff  :      600.00
  volume of cell :       45.14
      direct lattice vectors                 reciprocal lattice vectors
     0.000000000  2.826096487  2.826096487    -0.176922480  0.176922480  0.176922480
     2.826096487  0.000000000  2.826096487     0.176922480 -0.176922480  0.176922480
     2.826096487  2.826096487  0.000000000     0.176922480  0.176922480 -0.176922480
  length of vectors
     3.996703980  3.996703980  3.996703980     0.306438725  0.306438725  0.306438725

VASP's OUTCAR for Ge, relaxed in r2SCAN+D4
  FREE ENERGIE OF THE ION-ELECTRON SYSTEM (eV)
  ---------------------------------------------------
  free  energy   TOTEN  =       -27.96108652 eV
  energy  without entropy=      -27.96108652  energy(sigma->0) =      -27.96108652
  Edisp (eV):   -0.22407
  in kB      -1.78754    -1.78754    -1.78754    -0.00000     0.00000    -0.00000
  external pressure =       -1.79 kB  Pullay stress =        0.00 kB
 VOLUME and BASIS-vectors are now :
 -----------------------------------------------------------------------------
  energy-cutoff  :      600.00
  volume of cell :       45.27
      direct lattice vectors                 reciprocal lattice vectors
     0.000000000  2.828772614  2.828772614    -0.176755105  0.176755105  0.176755105
     2.828772614  0.000000000  2.828772614     0.176755105 -0.176755105  0.176755105
     2.828772614  2.828772614  0.000000000     0.176755105  0.176755105 -0.176755105
  length of vectors
     4.000488595  4.000488595  4.000488595     0.306148822  0.306148822  0.306148822

VASP's OUTCAR for Ge, relaxed in r2SCAN+rVV10
  FREE ENERGIE OF THE ION-ELECTRON SYSTEM (eV)
  ---------------------------------------------------
  free  energy   TOTEN  =       -26.89703589 eV
  energy  without entropy=      -26.89703261  energy(sigma->0) =      -26.89703425
  in kB      -1.41842    -1.41842    -1.41842     0.00000     0.00000    -0.00000
  external pressure =       -1.42 kB  Pullay stress =        0.00 kB
 VOLUME and BASIS-vectors are now :
 -----------------------------------------------------------------------------
  energy-cutoff  :      600.00
  volume of cell :       45.21
      direct lattice vectors                 reciprocal lattice vectors
     0.000000000  2.827596972  2.827596972    -0.176828595  0.176828595  0.176828595
     2.827596972  0.000000000  2.827596972     0.176828595 -0.176828595  0.176828595
     2.827596972  2.827596972  0.000000000     0.176828595  0.176828595 -0.176828595
  length of vectors
     3.998825986  3.998825986  3.998825986     0.306276111  0.306276111  0.306276111

VASP's OUTCAR for LaGeF7, relaxed in r2SCAN+D3(BJ)
  FREE ENERGIE OF THE ION-ELECTRON SYSTEM (eV)
  ---------------------------------------------------
  free  energy   TOTEN  =      -387.87132031 eV
  energy  without entropy=     -387.87132031  energy(sigma->0) =     -387.87132031
 Edisp (eV)   -1.80926
  in kB      -2.75240    -4.31454    -3.45468     0.00000     0.00000    -0.18511
  external pressure =       -3.51 kB  Pullay stress =        0.00 kB
 VOLUME and BASIS-vectors are now :
 -----------------------------------------------------------------------------
  energy-cutoff  :      600.00
  volume of cell :      526.71
      direct lattice vectors                 reciprocal lattice vectors
    -0.000000000 -5.443361901  0.000000000     0.000000000 -0.183709997  0.000000000
    -9.093684333  0.000000000 -0.018484437    -0.110033531  0.000000000  0.033011329
    -3.194261194  0.000000000-10.647127609     0.000191029 -0.000000000 -0.093979356
  length of vectors
     5.443361901  9.093703119 11.115962886     0.183709997  0.114878744  0.093979550

VASP's OUTCAR for LaGeF7, relaxed in r2SCAN+D4
  FREE ENERGIE OF THE ION-ELECTRON SYSTEM (eV)
  ---------------------------------------------------
  free  energy   TOTEN  =      -387.68570612 eV
  energy  without entropy=     -387.68570612  energy(sigma->0) =     -387.68570612
  Edisp (eV):   -1.62288
  in kB      -2.97607    -3.47125    -3.16458     0.00000     0.00000     0.06650
  external pressure =       -3.20 kB  Pullay stress =        0.00 kB
 VOLUME and BASIS-vectors are now :
 -----------------------------------------------------------------------------
  energy-cutoff  :      600.00
  volume of cell :      523.17
      direct lattice vectors                 reciprocal lattice vectors
     0.000000000 -5.395016000  0.000000000    -0.000000000 -0.185356262  0.000000000
    -9.097812916  0.000000000  0.001271225    -0.109911956  0.000000000  0.032716703
    -3.172644521  0.000000000-10.658518040    -0.000013109 -0.000000000 -0.093817771
  length of vectors
     5.395016000  9.097813005 11.120687032     0.185356262  0.114677899  0.093817772

VASP's OUTCAR for LaGeF7, relaxed in r2SCAN+rVV10
  FREE ENERGIE OF THE ION-ELECTRON SYSTEM (eV)
  ---------------------------------------------------
  free  energy   TOTEN  =      -375.89694046 eV
  energy  without entropy=     -375.89694046  energy(sigma->0) =     -375.89694046
  in kB      -2.47361    -1.50095    -1.99867     0.00000     0.00000    -0.01823
  external pressure =       -1.99 kB  Pullay stress =        0.00 kB
 VOLUME and BASIS-vectors are now :
 -----------------------------------------------------------------------------
  energy-cutoff  :      600.00
  volume of cell :      516.00
      direct lattice vectors                 reciprocal lattice vectors
     0.000000000 -5.330901157  0.000000000     0.000000000 -0.187585545  0.000000000
    -9.106861952 -0.000000000 -0.011526877    -0.109848680  0.000000000  0.032686038
    -3.163831874 -0.000000000-10.632758827     0.000119086  0.000000000 -0.094084403
  length of vectors
     5.330901157  9.106869247 11.093484232     0.187585545  0.114608506  0.094084479

VASP's OUTCAR for YbF3, relaxed in r2SCAN+D3(BJ)
  FREE ENERGIE OF THE ION-ELECTRON SYSTEM (eV)
  ---------------------------------------------------
  free  energy   TOTEN  =      -246.62192030 eV
  energy  without entropy=     -246.62192030  energy(sigma->0) =     -246.62192030
 Edisp (eV)   -1.18718
  in kB     -10.23626    -9.25244    -9.20123     0.00000     0.00000     0.00000
  external pressure =       -9.56 kB  Pullay stress =        0.00 kB
 VOLUME and BASIS-vectors are now :
 -----------------------------------------------------------------------------
  energy-cutoff  :      600.00
  volume of cell :      183.65
      direct lattice vectors                 reciprocal lattice vectors
     0.000000000  0.000000000  4.362853893     0.000000000  0.000000000  0.229207767
     6.215032021  0.000000000  0.000000000     0.160900217  0.000000000  0.000000000
     0.000000000  6.772758342  0.000000000     0.000000000  0.147650329  0.000000000
  length of vectors
     4.362853893  6.215032021  6.772758342     0.229207767  0.160900217  0.147650329

VASP's OUTCAR for YbF3, relaxed in r2SCAN+D4
  FREE ENERGIE OF THE ION-ELECTRON SYSTEM (eV)
  ---------------------------------------------------
  free  energy   TOTEN  =      -246.30269932 eV
  energy  without entropy=     -246.30269932  energy(sigma->0) =     -246.30269932
  Edisp (eV):   -0.86499
  in kB      -7.75423    -8.63149    -8.60159     0.00000     0.00000     0.00000
  external pressure =       -8.33 kB  Pullay stress =        0.00 kB
 VOLUME and BASIS-vectors are now :
 -----------------------------------------------------------------------------
  energy-cutoff  :      600.00
  volume of cell :      184.33
      direct lattice vectors                 reciprocal lattice vectors
     0.000000000  0.000000000  4.391309356     0.000000000  0.000000000  0.227722513
     6.192079523  0.000000000  0.000000000     0.161496634  0.000000000  0.000000000
     0.000000000  6.779122818  0.000000000     0.000000000  0.147511710  0.000000000
  length of vectors
     4.391309356  6.192079523  6.779122818     0.227722513  0.161496634  0.147511710

VASP's OUTCAR for YbF3, relaxed in r2SCAN+rVV10
  FREE ENERGIE OF THE ION-ELECTRON SYSTEM (eV)
  ---------------------------------------------------
  free  energy   TOTEN  =      -239.52444378 eV
  energy  without entropy=     -239.52444378  energy(sigma->0) =     -239.52444378
  in kB      -5.40713    -7.07790    -6.80058     0.00000     0.00000    -0.00000
  external pressure =       -6.43 kB  Pullay stress =        0.00 kB
 VOLUME and BASIS-vectors are now :
 -----------------------------------------------------------------------------
  energy-cutoff  :      600.00
  volume of cell :      182.26
      direct lattice vectors                 reciprocal lattice vectors
     0.000000000  0.000000000  4.344526000     0.000000000  0.000000000  0.230174707
     6.203632000  0.000000000  0.000000000     0.161195893  0.000000000  0.000000000
     0.000000000  6.762546000  0.000000000     0.000000000  0.147873301  0.000000000
  length of vectors
     4.344526000  6.203632000  6.762546000     0.230174707  0.161195893  0.147873301

VASP's OUTCAR for GeF4 gas, relaxed in r2SCAN+D3(BJ)
  FREE ENERGIE OF THE ION-ELECTRON SYSTEM (eV)
  ---------------------------------------------------
  free  energy   TOTEN  =       -38.51884967 eV
  energy  without entropy=      -38.51884967  energy(sigma->0) =      -38.51884967
 Edisp (eV)   -0.01618
  in kB      -0.06984    -0.03773    -0.09675    -0.00321     0.00308    -0.00406
  external pressure =       -0.07 kB  Pullay stress =        0.00 kB
 VOLUME and BASIS-vectors are now :
 -----------------------------------------------------------------------------
  energy-cutoff  :      600.00
  volume of cell :     2654.91
      direct lattice vectors                 reciprocal lattice vectors
    13.476560000  0.000000000  0.000000000     0.074202912 -0.000000000 -0.000000000
     0.000000000 13.906060000  0.000000000     0.000000000  0.071911095 -0.000000000
     0.000000000  0.000000000 14.166630000     0.000000000  0.000000000  0.070588418
  length of vectors
    13.476560000 13.906060000 14.166630000     0.074202912  0.071911095  0.070588418

VASP's OUTCAR for GeF4 gas, relaxed in r2SCAN+D4
  FREE ENERGIE OF THE ION-ELECTRON SYSTEM (eV)
  ---------------------------------------------------
  free  energy   TOTEN  =       -38.52237990 eV
  energy  without entropy=      -38.52237990  energy(sigma->0) =      -38.52237990
  Edisp (eV):   -0.01971
  in kB      -0.05511    -0.02308    -0.08174    -0.00317     0.00367    -0.00400
  external pressure =       -0.05 kB  Pullay stress =        0.00 kB
 VOLUME and BASIS-vectors are now :
 -----------------------------------------------------------------------------
  energy-cutoff  :      600.00
  volume of cell :     2654.91
      direct lattice vectors                 reciprocal lattice vectors
    13.476560000  0.000000000  0.000000000     0.074202912 -0.000000000 -0.000000000
     0.000000000 13.906060000  0.000000000     0.000000000  0.071911095 -0.000000000
     0.000000000  0.000000000 14.166630000     0.000000000  0.000000000  0.070588418
  length of vectors
    13.476560000 13.906060000 14.166630000     0.074202912  0.071911095  0.070588418

VASP's OUTCAR for GeF4 gas, relaxed in r2SCAN+rVV10
  FREE ENERGIE OF THE ION-ELECTRON SYSTEM (eV)
  ---------------------------------------------------
  free  energy   TOTEN  =       -36.74290687 eV
  energy  without entropy=      -36.74290687  energy(sigma->0) =      -36.74290687
  in kB      -0.06986    -0.03839    -0.09339    -0.00380     0.00163     0.00089
  external pressure =       -0.07 kB  Pullay stress =        0.00 kB
 VOLUME and BASIS-vectors are now :
 -----------------------------------------------------------------------------
  energy-cutoff  :      600.00
  volume of cell :     2654.91
      direct lattice vectors                 reciprocal lattice vectors
    13.476560000  0.000000000  0.000000000     0.074202912 -0.000000000 -0.000000000
     0.000000000 13.906060000  0.000000000     0.000000000  0.071911095 -0.000000000
     0.000000000  0.000000000 14.166630000     0.000000000  0.000000000  0.070588418
  length of vectors
    13.476560000 13.906060000 14.166630000     0.074202912  0.071911095  0.070588418

VASP's OUTCAR for GeF2 gas, relaxed in r2SCAN+D3(BJ)
  FREE ENERGIE OF THE ION-ELECTRON SYSTEM (eV)
  ---------------------------------------------------
  free  energy   TOTEN  =       -25.64126485 eV
  energy  without entropy=      -25.64126485  energy(sigma->0) =      -25.64126485
 Edisp (eV)   -0.00727
  in kB      -0.02157    -0.07349    -0.06604     0.00012     0.01431    -0.00627
  external pressure =       -0.05 kB  Pullay stress =        0.00 kB
 VOLUME and BASIS-vectors are now :
 -----------------------------------------------------------------------------
  energy-cutoff  :      600.00
  volume of cell :     2017.47
      direct lattice vectors                 reciprocal lattice vectors
    11.920860000 -0.000000000  0.000000000     0.083886565 -0.000000000 -0.000000000
     0.000000000 13.003710000 -0.000000000     0.000000000  0.076901131  0.000000000
     0.000000000 -0.000000000 13.014610000     0.000000000  0.000000000  0.076836724
  length of vectors
    11.920860000 13.003710000 13.014610000     0.083886565  0.076901131  0.076836724

VASP's OUTCAR for GeF2 gas, relaxed in r2SCAN+D4
  FREE ENERGIE OF THE ION-ELECTRON SYSTEM (eV)
  ---------------------------------------------------
  free  energy   TOTEN  =       -25.64233559 eV
  energy  without entropy=      -25.64233559  energy(sigma->0) =      -25.64233559
  Edisp (eV):   -0.00835
  in kB      -0.01640    -0.06778    -0.06253     0.00023     0.01377    -0.00600
  external pressure =       -0.05 kB  Pullay stress =        0.00 kB
 VOLUME and BASIS-vectors are now :
 -----------------------------------------------------------------------------
  energy-cutoff  :      600.00
  volume of cell :     2017.47
      direct lattice vectors                 reciprocal lattice vectors
    11.920860000 -0.000000000  0.000000000     0.083886565 -0.000000000 -0.000000000
     0.000000000 13.003710000 -0.000000000     0.000000000  0.076901131  0.000000000
     0.000000000 -0.000000000 13.014610000     0.000000000  0.000000000  0.076836724
  length of vectors
    11.920860000 13.003710000 13.014610000     0.083886565  0.076901131  0.076836724

VASP's OUTCAR for GeF2 gas, relaxed in r2SCAN+rVV10
  FREE ENERGIE OF THE ION-ELECTRON SYSTEM (eV)
  ---------------------------------------------------
  free  energy   TOTEN  =       -24.43822231 eV
  energy  without entropy=      -24.43822231  energy(sigma->0) =      -24.43822231
  in kB      -0.01844    -0.03658    -0.06899    -0.00278     0.02582    -0.00578
  external pressure =       -0.04 kB  Pullay stress =        0.00 kB
 VOLUME and BASIS-vectors are now :
 -----------------------------------------------------------------------------
  energy-cutoff  :      600.00
  volume of cell :     2017.47
      direct lattice vectors                 reciprocal lattice vectors
    11.920860000 -0.000000000  0.000000000     0.083886565 -0.000000000 -0.000000000
     0.000000000 13.003710000 -0.000000000     0.000000000  0.076901131  0.000000000
     0.000000000 -0.000000000 13.014610000     0.000000000  0.000000000  0.076836724
  length of vectors
    11.920860000 13.003710000 13.014610000     0.083886565  0.076901131  0.076836724
